# Thermal conductivity of the lattice: ScTl8FeBr12Cl2, polymorph S1085

The nominal charges in ScTl8FeBr12Cl2 are Sc +3, Tl +1, Fe +3, Br -1 and Cl -1.

Thermal conductivity of the lattice of polymorph S1085, from three-phonon and isotope scattering in the learned potential (phono3py, relaxation times, with the terms between branches)
| T (K) | Mean over directions (W/(m K)) | Share from coherence between branches |
| --- | --- | --- |
| 100 | 0.183 | 66% |
| 200 | 0.168 | 81% |
| 300 | 0.163 | 87% |
| 600 | 0.159 | 93% |
| 900 | 0.156 | 95% |

At 300 K, in W/(m K)
| Mean | Error bar | Along a | Along b | Along c | Mean with 30 nm grains |
| --- | --- | --- | --- | --- | --- |
| 0.163 | ±0.008 | 0.175 | 0.162 | 0.149 | 0.162 |

Sources of the error bar of S1085, added in quadrature
| Source | Arithmetic | Change (W/(m K)) |
| --- | --- | --- |
| Mesh, carried on to an endless one | (0.163 − 0.160)/(∛(100/36) − 1) | 0.007 |
| Range of the constants | 0.163 − 0.160 | 0.003 |

Diffusivity κ/C and effusivity √(κC) of S1085, from the mean conductivity and the harmonic heat capacity
| T (K) | κ (W/(m K)) | C (MJ/(m³ K)) | Diffusivity (mm²/s) | Effusivity (W √s/(m² K)) |
| --- | --- | --- | --- | --- |
| 100 | 0.183 | 1.12 | 0.163 | 450 |
| 300 | 0.163 | 1.29 | 0.127 | 460 |
| 600 | 0.159 | 1.31 | 0.122 | 460 |

The modes of S1085 at 300 K, with medians weighted by the heat carried as particles
| Median frequency (THz) | Speed (km/s) | Lifetime (ps) | Mean free path (nm) |
| --- | --- | --- | --- |
| 0.4 | 0.92 | 1.9 | 1.9 |

Anharmonicity of S1085
| T (K) | Width ÷ frequency, capped at 100%, mean by heat capacity | Heat capacity in overdamped modes | Anharmonic share of the rms force |
| --- | --- | --- | --- |
| 100 | 5.4% | 0.0% | 23% |
| 300 | 15.2% | 0.0% | 42% |
| 600 | 30.1% | 0.0% | 66% |

Limits and warnings
The bar is the mean's alone, and covers the mesh and the range of the third-order constants, but those constants weren't tested against DFT for S1085. It doesn't cover the harmonic supercell's size, four-phonon scattering, the shift of frequencies with temperature or defects, which may matter more.
The formula for the coherence counts beating within one layer, chain or molecular unit as flow, even where no force joins that unit to the next. So it can overstate the conductivity across weak bonds, and with it the mean, which the bar doesn't cover.
In S1085 the modes' widths at 300 K average 15% of their frequencies, counting none as over 100%, and modes wider than their frequency hold 0.0% of the heat capacity. The theory takes the widths to be small, so the value is far rougher than its bar.
With the force constants interpolated between the supercell's own wave vectors, S1085 has imaginary modes down to 0.02i THz, which are left out of any sum that meets them. They may be artefacts of that interpolation.
The potential has no spins, so magnetic order, its heat capacity and its coupling to the lattice are left out.
In S1085 42% of the rms force at 300 K isn't harmonic, so its values at that temperature and above are rough.
No separate long-range electric term is added to the phonons, so the splitting of longitudinal from transverse optical modes is missing at Γ and rough near it.
The values are for a perfect crystal, and assume that the phase survives at each temperature.

Wall time and hardware
The test of anharmonicity, the third-order constants and phono3py's three runs, in the learned potential, for S1085 (48 atoms in the cell): 1,534 s on one H100 and 20 CPU cores, both shared with up to five other calculations.




Further known sources of error: the Lorentzian lines, which overstate the terms between branches.